# More states and competing phases in DFT: GdMnSbO5

DFT here is VASP in r²SCAN+rVV10.

GdMn2O5, as DFT relaxed it:
Pbam; a 7.306, b 8.519, c 5.686, α 90.0, β 90.0, γ 90.0
Gd 4g 0.862 0.828 0.000
Mn 4f 0.000 0.500 0.745
Mn 4h 0.588 0.650 0.500
O 4g 0.339 0.945 0.000
O 4e 0.000 0.000 0.726
O 4h 0.153 0.435 0.500
O 8i 0.603 0.794 0.753
Gd has 8 O at 2.34–2.48 Å; Mn has 5 or 6 O at 1.87–2.02 Å.

The relaxation of GdMn2O5 on the coarser k-mesh, printed by the script:
step   energy/eV  volume/Å³  force/(eV/Å)  pressure/GPa  cycles
   1  -493.11797    356.851          0.14        -1.503      32
   2  -493.13798     353.85        0.0105        -0.019      24

VASP's OSZICAR for GdMn2O5, on the final 4×3×3 k-mesh:
       N       E                     dE             d eps       ncg     rms          rms(c)
DAV:   1     0.899206748685E+04    0.89921E+04   -0.12268E+05 12848   0.277E+03
DAV:   2     0.192741651400E+04   -0.70647E+04   -0.63939E+04 13512   0.111E+03
DAV:   3    -0.289607366743E+02   -0.19564E+04   -0.17297E+04 17024   0.614E+02
DAV:   4    -0.545359945412E+03   -0.51640E+03   -0.44130E+03 21616   0.400E+02
DAV:   5    -0.646830049233E+03   -0.10147E+03   -0.91349E+02 19768   0.264E+02
DAV:   6    -0.664417395619E+03   -0.17587E+02   -0.16739E+02 21448   0.949E+01    0.291E+02
DAV:   7    -0.493628335545E+03    0.17079E+03   -0.16957E+02 19584   0.142E+02    0.115E+02
DAV:   8    -0.490709971688E+03    0.29184E+01   -0.48309E+01 21688   0.557E+01    0.111E+02
DAV:   9    -0.492179721878E+03   -0.14698E+01   -0.67973E+00 21592   0.187E+01    0.113E+02
DAV:  10    -0.490824188722E+03    0.13555E+01   -0.32173E+00 20272   0.194E+01    0.262E+02
DAV:  11    -0.492774634173E+03   -0.19504E+01   -0.11647E+01 19920   0.299E+01    0.363E+01
DAV:  12    -0.493022280909E+03   -0.24765E+00   -0.18626E+00 19616   0.173E+01    0.250E+01
DAV:  13    -0.493091811405E+03   -0.69530E-01   -0.58188E-01 20496   0.694E+00    0.820E+00
DAV:  14    -0.493113096933E+03   -0.21286E-01   -0.17049E-01 22264   0.189E+00    0.874E+00
DAV:  15    -0.493129922140E+03   -0.16825E-01   -0.84551E-02 22096   0.124E+00    0.504E+00
DAV:  16    -0.493132562049E+03   -0.26399E-02   -0.58934E-02 22128   0.160E+00    0.272E+00
DAV:  17    -0.493136188742E+03   -0.36267E-02   -0.32406E-02 22256   0.758E-01    0.121E+00
DAV:  18    -0.493138239131E+03   -0.20504E-02   -0.19407E-02 22160   0.563E-01    0.369E-01
DAV:  19    -0.493139580625E+03   -0.13415E-02   -0.11688E-02 22208   0.405E-01    0.366E-01
DAV:  20    -0.493140365908E+03   -0.78528E-03   -0.70608E-03 22224   0.290E-01    0.749E-01
DAV:  21    -0.493140800659E+03   -0.43475E-03   -0.43534E-03 22232   0.217E-01    0.452E-01
DAV:  22    -0.493141079219E+03   -0.27856E-03   -0.27536E-03 22256   0.163E-01    0.276E-01
DAV:  23    -0.493141253596E+03   -0.17438E-03   -0.17462E-03 22160   0.133E-01    0.101E-01
DAV:  24    -0.493141360260E+03   -0.10666E-03   -0.11083E-03 21712   0.100E-01    0.731E-02
DAV:  25    -0.493141426415E+03   -0.66155E-04   -0.70731E-04 19680   0.791E-02    0.208E-02
DAV:  26    -0.493141470349E+03   -0.43934E-04   -0.44631E-04 17824   0.586E-02    0.182E-02
DAV:  27    -0.493141498666E+03   -0.28317E-04   -0.27869E-04 15240   0.509E-02    0.138E-02
DAV:  28    -0.493141516013E+03   -0.17347E-04   -0.17010E-04 12200   0.414E-02    0.742E-03
DAV:  29    -0.493141526892E+03   -0.10880E-04   -0.10644E-04 10408   0.352E-02    0.397E-03
DAV:  30    -0.493141533816E+03   -0.69232E-05   -0.68206E-05  8880   0.309E-02
   1 F= -.49314153E+03 E0= -.49314153E+03  d E =-.224801E-41  mag=    56.0000

GdSbO4, as DFT relaxed it:
P21/c; a 7.596, b 5.396, c 7.529, α 90.0, β 99.2, γ 90.0
Gd 4e 0.854 0.726 0.106
Sb 4e 0.663 0.230 0.305
O 4e 0.883 0.021 0.327
O 4e 0.668 0.374 0.059
O 4e 0.826 0.998 0.877
O 4e 0.435 0.092 0.806
Gd has 7 O at 2.25–2.59 Å; Sb has 6 O at 1.94–2.02 Å.

The relaxation of GdSbO4 on the coarser k-mesh, printed by the script:
step   energy/eV  volume/Å³  force/(eV/Å)  pressure/GPa  cycles
   1  -417.90515    307.165        0.0941        -0.829      37
   2  -417.91983    304.718        0.0154         0.041      20

VASP's OSZICAR for GdSbO4, on the final 4×3×3 k-mesh:
       N       E                     dE             d eps       ncg     rms          rms(c)
DAV:   1     0.482051954139E+04    0.48205E+04   -0.73696E+04 18318   0.122E+04
DAV:   2     0.173503037120E+04   -0.30855E+04   -0.25887E+04 15710   0.228E+03
DAV:   3     0.145549357683E+03   -0.15895E+04   -0.14070E+04 17578   0.681E+02
DAV:   4    -0.379693088157E+03   -0.52524E+03   -0.48662E+03 19148   0.433E+02
DAV:   5    -0.471982007313E+03   -0.92289E+02   -0.89791E+02 19072   0.261E+02
DAV:   6    -0.488932172548E+03   -0.16950E+02   -0.16621E+02 19378   0.117E+02    0.212E+02
DAV:   7    -0.418540920798E+03    0.70391E+02   -0.63393E+01 18328   0.137E+02    0.958E+01
DAV:   8    -0.417326870801E+03    0.12140E+01   -0.26698E+01 19440   0.539E+01    0.112E+02
DAV:   9    -0.418552342437E+03   -0.12255E+01   -0.59228E+00 18936   0.242E+01    0.162E+02
DAV:  10    -0.416891893489E+03    0.16604E+01   -0.19196E+01 18496   0.786E+01    0.797E+01
DAV:  11    -0.418009491194E+03   -0.11176E+01   -0.84397E+00 18960   0.179E+01    0.928E+01
DAV:  12    -0.417995836353E+03    0.13655E-01   -0.98142E-01 19392   0.746E+00    0.743E+01
DAV:  13    -0.417936594199E+03    0.59242E-01   -0.53043E-01 19328   0.492E+00    0.477E+01
DAV:  14    -0.417908109736E+03    0.28484E-01   -0.37829E-01 19368   0.405E+00    0.343E+01
DAV:  15    -0.417907271960E+03    0.83778E-03   -0.17335E-01 19088   0.182E+00    0.183E+01
DAV:  16    -0.417912478622E+03   -0.52067E-02   -0.85382E-02 19440   0.135E+00    0.126E+01
DAV:  17    -0.417914118863E+03   -0.16402E-02   -0.56504E-02 19408   0.913E-01    0.534E+00
DAV:  18    -0.417916733951E+03   -0.26151E-02   -0.37936E-02 19048   0.893E-01    0.115E+00
DAV:  19    -0.417918924615E+03   -0.21907E-02   -0.21763E-02 19440   0.506E-01    0.131E+00
DAV:  20    -0.417920338605E+03   -0.14140E-02   -0.14157E-02 19440   0.493E-01    0.951E-01
DAV:  21    -0.417921283666E+03   -0.94506E-03   -0.94678E-03 19440   0.327E-01    0.784E-01
DAV:  22    -0.417921919203E+03   -0.63554E-03   -0.63637E-03 19440   0.308E-01    0.419E-01
DAV:  23    -0.417922340949E+03   -0.42175E-03   -0.42656E-03 19440   0.177E-01    0.311E-01
DAV:  24    -0.417922623557E+03   -0.28261E-03   -0.28894E-03 19224   0.190E-01    0.295E-02
DAV:  25    -0.417922811894E+03   -0.18834E-03   -0.19594E-03 18864   0.124E-01    0.101E-01
DAV:  26    -0.417922944250E+03   -0.13236E-03   -0.13248E-03 18312   0.121E-01    0.364E-02
DAV:  27    -0.417923034645E+03   -0.90396E-04   -0.91550E-04 18168   0.814E-02    0.217E-02
DAV:  28    -0.417923095728E+03   -0.61083E-04   -0.61694E-04 16128   0.807E-02    0.324E-02
DAV:  29    -0.417923138501E+03   -0.42773E-04   -0.42027E-04 14528   0.608E-02    0.256E-02
DAV:  30    -0.417923162768E+03   -0.24267E-04   -0.26364E-04 10848   0.603E-02    0.336E-02
DAV:  31    -0.417923179635E+03   -0.16867E-04   -0.17737E-04  9872   0.508E-02    0.339E-02
DAV:  32    -0.417923191361E+03   -0.11727E-04   -0.11932E-04  8480   0.439E-02    0.306E-02
DAV:  33    -0.417923199454E+03   -0.80923E-05   -0.82734E-05  7944   0.427E-02    0.222E-02
DAV:  34    -0.417923204428E+03   -0.49743E-05   -0.57463E-05  7560   0.376E-02
   1 F= -.41792320E+03 E0= -.41792320E+03  d E =-.802340E-40  mag=    28.0000

SbO2, as DFT relaxed it:
C2/c; a 12.095, b 4.851, c 5.379, α 90.0, β 104.8, γ 90.0
Sb 4e 0.000 0.717 0.250
Sb 4d 0.250 0.250 0.500
O 8f 0.406 0.088 0.534
O 8f 0.308 0.558 0.330
Sb has 4 or 6 O at 1.97–2.21 Å.

The relaxation of SbO2 on the coarser k-mesh, printed by the script:
step   energy/eV  volume/Å³  force/(eV/Å)  pressure/GPa  cycles
   1  -166.11003    154.881         0.051        -1.484      11
   2    -166.117    151.796        0.0695         0.104      10
   3  -166.12008    151.996        0.0411         0.566      13
   4  -166.12313    152.565        0.0102          0.02      11

VASP's OSZICAR for SbO2, on the final 5×5×4 k-mesh:
       N       E                     dE             d eps       ncg     rms          rms(c)
DAV:   1    -0.166801555193E+03   -0.16680E+03   -0.56364E+00 14396   0.534E+01    0.566E+00
DAV:   2    -0.166108205818E+03    0.69335E+00   -0.16322E+00 13708   0.419E+01    0.104E+00
DAV:   3    -0.166123654133E+03   -0.15448E-01   -0.40226E-01 14484   0.672E+00    0.105E+00
DAV:   4    -0.166123403940E+03    0.25019E-03   -0.20332E-02 14468   0.226E+00    0.103E+00
DAV:   5    -0.166124700038E+03   -0.12961E-02   -0.36085E-03 14468   0.117E+00    0.255E-01
DAV:   6    -0.166123670163E+03    0.10299E-02   -0.33581E-03 13716   0.175E+00    0.125E-01
DAV:   7    -0.166123694571E+03   -0.24408E-04   -0.51780E-04 14356   0.279E-01    0.869E-02
DAV:   8    -0.166123701353E+03   -0.67827E-05   -0.14808E-05  7852   0.953E-02    0.630E-02
DAV:   9    -0.166123686543E+03    0.14811E-04   -0.26474E-05  8460   0.114E-01    0.310E-02
DAV:  10    -0.166123687471E+03   -0.92865E-06   -0.34837E-06  6156   0.553E-02
   1 F= -.16612369E+03 E0= -.16612369E+03  d E =-.282137E-30

Mn3O4, as DFT relaxed it:
I41/amd (origin choice 1); a 5.777, b 5.777, c 9.406, α 90.0, β 90.0, γ 90.0
Mn 4a 0.000 0.000 0.000
Mn 8d 0.000 0.250 0.625
O 16h 0.500 0.723 0.882
Mn has 4 or 6 O at 1.94–2.29 Å.

The relaxation of Mn3O4 on the coarser k-mesh, printed by the script:
step   energy/eV  volume/Å³  force/(eV/Å)  pressure/GPa  cycles
   1  -171.83863    156.298        0.0438         0.367      19
   2  -171.84176     156.85        0.0104         0.213      11
   3  -171.84227    157.067        0.0019        -0.213      13
   4  -171.84233    156.928        0.0027        -0.096      14

VASP's OSZICAR for Mn3O4, on the final 5×5×5 k-mesh:
       N       E                     dE             d eps       ncg     rms          rms(c)
DAV:   1     0.413484223631E+04    0.41348E+04   -0.64208E+04  9408   0.277E+03
DAV:   2     0.673505316256E+03   -0.34613E+04   -0.32415E+04  9252   0.115E+03
DAV:   3    -0.822940186735E+02   -0.75580E+03   -0.67494E+03 13032   0.720E+02
DAV:   4    -0.223994855112E+03   -0.14170E+03   -0.12111E+03 13748   0.371E+02
DAV:   5    -0.249305407673E+03   -0.25311E+02   -0.23308E+02 13152   0.189E+02
DAV:   6    -0.252868323241E+03   -0.35629E+01   -0.34491E+01 14288   0.534E+01    0.471E+01
DAV:   7    -0.175641273991E+03    0.77227E+02   -0.62154E+01 11824   0.141E+02    0.176E+01
DAV:   8    -0.171382837674E+03    0.42584E+01   -0.35377E+01 13408   0.840E+01    0.972E+00
DAV:   9    -0.171829016536E+03   -0.44618E+00   -0.25885E+00 13176   0.357E+01    0.638E+00
DAV:  10    -0.171763119060E+03    0.65897E-01   -0.58797E-01 12192   0.100E+01    0.338E+00
DAV:  11    -0.171831242684E+03   -0.68124E-01   -0.50794E-01 13392   0.846E+00    0.159E+00
DAV:  12    -0.171841556860E+03   -0.10314E-01   -0.81287E-02 12496   0.702E+00    0.637E-01
DAV:  13    -0.171840914444E+03    0.64242E-03   -0.25523E-02 12456   0.214E+00    0.255E-01
DAV:  14    -0.171842424365E+03   -0.15099E-02   -0.38107E-03 13824   0.847E-01    0.196E-01
DAV:  15    -0.171842570446E+03   -0.14608E-03   -0.99622E-04 11544   0.528E-01    0.102E-01
DAV:  16    -0.171842571115E+03   -0.66910E-06   -0.63989E-04 13448   0.348E-01    0.172E-02
DAV:  17    -0.171842601643E+03   -0.30528E-04   -0.56923E-05 10480   0.104E-01    0.141E-02
DAV:  18    -0.171842596157E+03    0.54861E-05   -0.31877E-06  5720   0.701E-02    0.455E-03
DAV:  19    -0.171842596541E+03   -0.38366E-06   -0.43015E-06  5456   0.484E-02
   1 F= -.17184260E+03 E0= -.17184260E+03  d E =-.155412E-15  mag=    26.0000

Gd3Sb5O12, as DFT relaxed it:
I-43m; a 10.826, b 10.826, c 10.826, α 90.0, β 90.0, γ 90.0
Gd 12d 0.250 0.000 0.500
Sb 12e 0.000 0.721 0.000
Sb 8c 0.243 0.757 0.243
O 24g 0.393 0.900 0.100
O 24g 0.662 0.139 0.861
Gd has 8 O at 2.27–2.61 Å; Sb has 3 or 4 O at 1.96–2.22 Å.

The relaxation of Gd3Sb5O12 on the coarser k-mesh, printed by the script:
step   energy/eV  volume/Å³  force/(eV/Å)  pressure/GPa  cycles
   1  -729.81653    642.181        0.0846         -1.04      37
   2  -729.82633    629.423        0.0877         0.328      21
   3  -729.84691    634.407        0.0127         0.085      20

VASP's OSZICAR for Gd3Sb5O12, on the final 3×3×3 k-mesh:
       N       E                     dE             d eps       ncg     rms          rms(c)
DAV:   1     0.114826615965E+05    0.11483E+05   -0.66872E+04  7068   0.139E+04
DAV:   2     0.497140575180E+04   -0.65113E+04   -0.50626E+04  4568   0.234E+03
DAV:   3     0.138468240113E+04   -0.35867E+04   -0.32531E+04  5800   0.647E+02
DAV:   4    -0.217455507090E+02   -0.14064E+04   -0.12591E+04  8252   0.543E+02
DAV:   5    -0.542244191877E+03   -0.52050E+03   -0.43122E+03  8672   0.459E+02
DAV:   6    -0.752392562189E+03   -0.21015E+03   -0.19250E+03  8752   0.365E+02    0.155E+03
DAV:   7    -0.722684341570E+03    0.29708E+02   -0.84716E+02  8488   0.268E+02    0.370E+02
DAV:   8    -0.729027805435E+03   -0.63435E+01   -0.16597E+02  7520   0.160E+02    0.294E+02
DAV:   9    -0.726537722122E+03    0.24901E+01   -0.79584E+01  8712   0.601E+01    0.128E+02
DAV:  10    -0.728983614054E+03   -0.24459E+01   -0.25817E+01  8232   0.291E+01    0.731E+01
DAV:  11    -0.729413996058E+03   -0.43038E+00   -0.37254E+00  8592   0.106E+01    0.780E+01
DAV:  12    -0.729555403531E+03   -0.14141E+00   -0.11437E+00  8784   0.358E+00    0.893E+01
DAV:  13    -0.729750177325E+03   -0.19477E+00   -0.28191E+00  8168   0.193E+01    0.585E+01
DAV:  14    -0.730017645621E+03   -0.26747E+00   -0.19399E+00  8664   0.675E+00    0.831E+01
DAV:  15    -0.729797712175E+03    0.21993E+00   -0.59744E-01  8208   0.726E+00    0.507E+01
DAV:  16    -0.729812026744E+03   -0.14315E-01   -0.55772E-01  8808   0.292E+00    0.203E+01
DAV:  17    -0.729831306067E+03   -0.19279E-01   -0.16092E-01  8448   0.262E+00    0.149E+01
DAV:  18    -0.729836676939E+03   -0.53709E-02   -0.10319E-01  8704   0.116E+00    0.978E+00
DAV:  19    -0.729843180639E+03   -0.65037E-02   -0.60187E-02  8816   0.704E-01    0.835E+00
DAV:  20    -0.729845487604E+03   -0.23070E-02   -0.40250E-02  8800   0.554E-01    0.616E+00
DAV:  21    -0.729847905777E+03   -0.24182E-02   -0.32405E-02  8576   0.577E-01    0.137E+00
DAV:  22    -0.729849704911E+03   -0.17991E-02   -0.17511E-02  8832   0.350E-01    0.924E-01
DAV:  23    -0.729850790768E+03   -0.10859E-02   -0.11511E-02  8832   0.293E-01    0.318E-01
DAV:  24    -0.729851560598E+03   -0.76983E-03   -0.75105E-03  8832   0.206E-01    0.812E-02
DAV:  25    -0.729852058423E+03   -0.49783E-03   -0.49920E-03  8832   0.159E-01    0.191E-01
DAV:  26    -0.729852396063E+03   -0.33764E-03   -0.33939E-03  8640   0.123E-01    0.179E-01
DAV:  27    -0.729852621720E+03   -0.22566E-03   -0.22938E-03  8688   0.102E-01    0.775E-02
DAV:  28    -0.729852773870E+03   -0.15215E-03   -0.15522E-03  8208   0.896E-02    0.255E-02
DAV:  29    -0.729852877276E+03   -0.10341E-03   -0.10540E-03  7368   0.731E-02    0.218E-02
DAV:  30    -0.729852945917E+03   -0.68641E-04   -0.69324E-04  5880   0.633E-02    0.257E-02
DAV:  31    -0.729852993549E+03   -0.47632E-04   -0.46788E-04  5456   0.592E-02    0.369E-02
DAV:  32    -0.729853021662E+03   -0.28113E-04   -0.30993E-04  4872   0.499E-02    0.342E-02
DAV:  33    -0.729853040384E+03   -0.18722E-04   -0.20582E-04  4280   0.500E-02    0.212E-02
DAV:  34    -0.729853053242E+03   -0.12858E-04   -0.13870E-04  3960   0.401E-02    0.911E-03
DAV:  35    -0.729853061620E+03   -0.83774E-05   -0.91158E-05  3552   0.407E-02
   1 F= -.72985306E+03 E0= -.72985306E+03  d E =-.475147E-28  mag=    42.0000

Gd3SbO7, as DFT relaxed it:
Cmcm; a 7.479, b 10.612, c 7.541, α 90.0, β 90.0, γ 90.0
Gd 4b 0.500 0.000 0.500
Gd 8g 0.766 0.234 0.750
Sb 4a 0.000 0.000 0.500
O 16h 0.805 0.124 0.470
O 4c 0.500 0.566 0.750
O 4c 0.500 0.130 0.750
O 4c 0.500 0.864 0.750
Gd has 7 or 8 O at 2.23–2.64 Å; Sb has 6 O at 1.97–2.01 Å.

The relaxation of Gd3SbO7 on the coarser k-mesh, printed by the script:
step   energy/eV  volume/Å³  force/(eV/Å)  pressure/GPa  cycles
   1  -443.87269    301.473        0.0567        -1.086      26
   2  -443.87957    299.271        0.0078         0.005      17

VASP's OSZICAR for Gd3SbO7, on the final 4×4×3 k-mesh:
       N       E                     dE             d eps       ncg     rms          rms(c)
DAV:   1     0.403654571743E+04    0.40365E+04   -0.84351E+04 16832   0.860E+03
DAV:   2     0.118703816625E+04   -0.28495E+04   -0.22947E+04 15094   0.148E+03
DAV:   3    -0.157618751066E+03   -0.13447E+04   -0.11716E+04 16848   0.519E+02
DAV:   4    -0.481064090576E+03   -0.32345E+03   -0.30752E+03 18492   0.286E+02
DAV:   5    -0.507945061647E+03   -0.26881E+02   -0.26353E+02 18984   0.861E+01
DAV:   6    -0.509668257318E+03   -0.17232E+01   -0.16950E+01 18912   0.201E+01    0.164E+02
DAV:   7    -0.441786670213E+03    0.67882E+02   -0.65250E+01 15024   0.963E+01    0.101E+02
DAV:   8    -0.442748081269E+03   -0.96141E+00   -0.34778E+01 18712   0.525E+01    0.149E+02
DAV:   9    -0.443163846798E+03   -0.41577E+00   -0.52868E+00 17728   0.180E+01    0.206E+02
DAV:  10    -0.443654724557E+03   -0.49088E+00   -0.12484E+01 16896   0.511E+01    0.133E+02
DAV:  11    -0.444043842301E+03   -0.38912E+00   -0.37156E+00 17688   0.137E+01    0.117E+02
DAV:  12    -0.443947428198E+03    0.96414E-01   -0.57901E-01 18080   0.856E+00    0.653E+01
DAV:  13    -0.443896424482E+03    0.51004E-01   -0.38255E-01 18304   0.459E+00    0.417E+01
DAV:  14    -0.443896361258E+03    0.63224E-04   -0.16343E-01 18744   0.216E+00    0.317E+01
DAV:  15    -0.443888963601E+03    0.73977E-02   -0.44825E-02 18176   0.182E+00    0.143E+01
DAV:  16    -0.443889851074E+03   -0.88747E-03   -0.30404E-02 18864   0.942E-01    0.621E+00
DAV:  17    -0.443889443626E+03    0.40745E-03   -0.10245E-02 18120   0.104E+00    0.699E-01
DAV:  18    -0.443889957493E+03   -0.51387E-03   -0.73635E-03 18688   0.445E-01    0.288E+00
DAV:  19    -0.443890179746E+03   -0.22225E-03   -0.25432E-03 18720   0.234E-01    0.189E+00
DAV:  20    -0.443890299464E+03   -0.11972E-03   -0.10992E-03 18760   0.170E-01    0.198E+00
DAV:  21    -0.443890319751E+03   -0.20287E-04   -0.53245E-04 18624   0.115E-01    0.154E+00
DAV:  22    -0.443890332208E+03   -0.12457E-04   -0.25314E-04 17744   0.680E-02    0.103E+00
DAV:  23    -0.443890325187E+03    0.70211E-05   -0.10725E-04 15120   0.744E-02    0.424E-01
DAV:  24    -0.443890328508E+03   -0.33215E-05   -0.61206E-05 12656   0.504E-02
   1 F= -.44389033E+03 E0= -.44389033E+03  d E =-.747468E-12  mag=    42.0000

Gd2MnSbO7, as DFT relaxed it:
P4322; a 7.310, b 7.310, c 10.184, α 90.0, β 90.0, γ 90.0
Gd 4b 0.755 0.500 0.750
Gd 4a 0.000 0.241 0.000
Mn 4a 0.000 0.237 0.500
Sb 4b 0.763 0.500 0.250
O 4c 0.252 0.252 0.125
O 8d 0.263 0.246 0.412
O 8d 0.965 0.560 0.127
O 4c 0.447 0.447 0.625
O 4c 0.961 0.961 0.125
Gd has 8 O at 2.22–2.68 Å; Mn has 6 O at 1.95–2.13 Å; Sb has 6 O at 1.95–2.03 Å.

The relaxation of Gd2MnSbO7 on the coarser k-mesh, printed by the script:
step   energy/eV  volume/Å³  force/(eV/Å)  pressure/GPa  cycles
   1  -773.68128    540.371        0.2892         1.601      62
   2  -773.73746    544.166        0.0369         0.026      36

VASP's OSZICAR for Gd2MnSbO7, on the final 3×3×3 k-mesh:
       N       E                     dE             d eps       ncg     rms          rms(c)
DAV:   1     0.111343798913E+05    0.11134E+05   -0.13425E+05 14832   0.930E+03
DAV:   2     0.393778729678E+04   -0.71966E+04   -0.56520E+04  8720   0.175E+03
DAV:   3     0.741367319233E+03   -0.31964E+04   -0.28028E+04  9288   0.608E+02
DAV:   4    -0.532209105276E+03   -0.12736E+04   -0.10930E+04 14648   0.479E+02
DAV:   5    -0.830021432197E+03   -0.29781E+03   -0.26923E+03 15232   0.352E+02
DAV:   6    -0.909807827294E+03   -0.79786E+02   -0.74835E+02 15360   0.221E+02    0.104E+03
DAV:   7    -0.754862404898E+03    0.15495E+03   -0.37921E+02 13776   0.179E+02    0.241E+02
DAV:   8    -0.767512792359E+03   -0.12650E+02   -0.15286E+02 15360   0.944E+01    0.217E+02
DAV:   9    -0.767513335456E+03   -0.54310E-03   -0.56993E+01 13920   0.973E+01    0.372E+01
DAV:  10    -0.772020607749E+03   -0.45073E+01   -0.45257E+01 15120   0.466E+01    0.731E+01
DAV:  11    -0.772988304400E+03   -0.96770E+00   -0.91110E+00 15352   0.278E+01    0.116E+02
DAV:  12    -0.773243134136E+03   -0.25483E+00   -0.27588E+00 15256   0.152E+01    0.146E+02
DAV:  13    -0.773548486866E+03   -0.30535E+00   -0.14479E+00 14664   0.150E+01    0.144E+02
DAV:  14    -0.773864355896E+03   -0.31587E+00   -0.12843E+00 15176   0.821E+00    0.146E+02
DAV:  15    -0.773938396077E+03   -0.74040E-01   -0.66209E-01 15024   0.684E+00    0.156E+02
DAV:  16    -0.773998989901E+03   -0.60594E-01   -0.44234E-01 15064   0.467E+00    0.173E+02
DAV:  17    -0.774044759757E+03   -0.45770E-01   -0.30250E-01 15360   0.440E+00    0.177E+02
DAV:  18    -0.774089410163E+03   -0.44650E-01   -0.20550E-01 15208   0.342E+00    0.181E+02
DAV:  19    -0.774128477978E+03   -0.39068E-01   -0.18349E-01 15168   0.313E+00    0.185E+02
DAV:  20    -0.774123214162E+03    0.52638E-02   -0.13145E-01 14792   0.279E+00    0.182E+02
DAV:  21    -0.774138675789E+03   -0.15462E-01   -0.10171E-01 15224   0.226E+00    0.184E+02
DAV:  22    -0.774141205901E+03   -0.25301E-02   -0.77904E-02 15232   0.210E+00    0.182E+02
DAV:  23    -0.774113222138E+03    0.27984E-01   -0.57413E-02 14192   0.193E+00    0.169E+02
DAV:  24    -0.774065835231E+03    0.47387E-01   -0.53679E-02 14568   0.182E+00    0.150E+02
DAV:  25    -0.774010590428E+03    0.55245E-01   -0.45607E-02 13640   0.208E+00    0.131E+02
DAV:  26    -0.773863835679E+03    0.14675E+00   -0.88482E-02 13176   0.446E+00    0.841E+01
DAV:  27    -0.773788474656E+03    0.75361E-01   -0.13208E-01 13800   0.392E+00    0.558E+01
DAV:  28    -0.773777388683E+03    0.11086E-01   -0.14069E-01 14792   0.228E+00    0.411E+01
DAV:  29    -0.773777368990E+03    0.19693E-04   -0.59766E-02 15088   0.161E+00    0.357E+01
DAV:  30    -0.773774232733E+03    0.31363E-02   -0.21942E-02 13560   0.122E+00    0.326E+01
DAV:  31    -0.773759532746E+03    0.14700E-01   -0.38431E-02 13016   0.215E+00    0.251E+01
DAV:  32    -0.773752858240E+03    0.66745E-02   -0.32911E-02 14144   0.170E+00    0.176E+01
DAV:  33    -0.773753002216E+03   -0.14398E-03   -0.35312E-02 15072   0.125E+00    0.830E+00
DAV:  34    -0.773754534448E+03   -0.15322E-02   -0.17539E-02 14192   0.943E-01    0.410E+00
DAV:  35    -0.773755542345E+03   -0.10079E-02   -0.10678E-02 15296   0.600E-01    0.213E+00
DAV:  36    -0.773756194771E+03   -0.65243E-03   -0.71903E-03 14688   0.550E-01    0.122E+00
DAV:  37    -0.773756722375E+03   -0.52760E-03   -0.64449E-03 14800   0.453E-01    0.690E-01
DAV:  38    -0.773757171694E+03   -0.44932E-03   -0.46877E-03 14184   0.407E-01    0.294E-01
DAV:  39    -0.773757585057E+03   -0.41336E-03   -0.41122E-03 14224   0.323E-01    0.424E-01
DAV:  40    -0.773757880839E+03   -0.29578E-03   -0.30809E-03 12440   0.300E-01    0.161E-01
DAV:  41    -0.773758125186E+03   -0.24435E-03   -0.25154E-03 11552   0.234E-01    0.767E-02
DAV:  42    -0.773758322857E+03   -0.19767E-03   -0.20441E-03 10912   0.215E-01    0.906E-02
DAV:  43    -0.773758482654E+03   -0.15980E-03   -0.16527E-03  9856   0.189E-01    0.766E-02
DAV:  44    -0.773758614297E+03   -0.13164E-03   -0.13580E-03  8976   0.166E-01    0.267E-02
DAV:  45    -0.773758722967E+03   -0.10867E-03   -0.11184E-03  8416   0.147E-01    0.165E-02
DAV:  46    -0.773758813143E+03   -0.90176E-04   -0.92166E-04  7800   0.132E-01    0.143E-02
DAV:  47    -0.773758888083E+03   -0.74940E-04   -0.76108E-04  7456   0.117E-01    0.115E-02
DAV:  48    -0.773758952561E+03   -0.64478E-04   -0.62611E-04  6600   0.106E-01    0.186E-02
DAV:  49    -0.773759003477E+03   -0.50916E-04   -0.52025E-04  6424   0.917E-02    0.289E-02
DAV:  50    -0.773759043819E+03   -0.40342E-04   -0.43026E-04  6048   0.892E-02    0.253E-02
DAV:  51    -0.773759077881E+03   -0.34062E-04   -0.35811E-04  5936   0.758E-02    0.210E-02
DAV:  52    -0.773759107191E+03   -0.29310E-04   -0.29621E-04  5688   0.766E-02    0.246E-02
DAV:  53    -0.773759131351E+03   -0.24161E-04   -0.24705E-04  5568   0.639E-02    0.248E-02
DAV:  54    -0.773759153564E+03   -0.22213E-04   -0.20716E-04  5544   0.661E-02    0.281E-02
DAV:  55    -0.773759168856E+03   -0.15292E-04   -0.17337E-04  5536   0.559E-02    0.239E-02
DAV:  56    -0.773759180079E+03   -0.11223E-04   -0.14437E-04  5472   0.604E-02    0.183E-02
DAV:  57    -0.773759189805E+03   -0.97255E-05   -0.12060E-04  5448   0.510E-02
   1 F= -.77375919E+03 E0= -.77375919E+03  d E =-.343452E-12  mag=    72.0000

Mn5SbO8, as DFT relaxed it:
R-3m; a 6.126, b 6.126, c 15.504, α 90.0, β 90.0, γ 120.0
Mn 6c 0.667 0.333 0.696
Mn 9d 0.167 0.833 0.833
Sb 3a 0.000 0.000 0.000
O 18h 0.485 0.515 0.744
O 6c 0.333 0.667 0.897
Mn has 4 or 6 O at 2.03–2.18 Å; Sb has 6 O at 2.01 Å.

The relaxation of Mn5SbO8 on the coarser k-mesh, printed by the script:
step   energy/eV  volume/Å³  force/(eV/Å)  pressure/GPa  cycles
   1  -178.51034    168.176        0.0874        -0.103      21
   2  -178.51297    167.957        0.0081         0.051      12

VASP's OSZICAR for Mn5SbO8, on the final 8×7×7 k-mesh:
       N       E                     dE             d eps       ncg     rms          rms(c)
DAV:   1     0.388956756498E+04    0.38896E+04   -0.59849E+04123936   0.907E+03
DAV:   2     0.846927756748E+03   -0.30426E+04   -0.27805E+04127216   0.191E+03
DAV:   3    -0.213542524958E+02   -0.86828E+03   -0.80053E+03143232   0.868E+02
DAV:   4    -0.203266045884E+03   -0.18191E+03   -0.16157E+03146096   0.466E+02
DAV:   5    -0.242124558235E+03   -0.38859E+02   -0.36072E+02148424   0.284E+02
DAV:   6    -0.249654304948E+03   -0.75297E+01   -0.72099E+01151192   0.125E+02    0.482E+01
DAV:   7    -0.180491743623E+03    0.69163E+02   -0.61525E+01142144   0.149E+02    0.226E+01
DAV:   8    -0.178092931094E+03    0.23988E+01   -0.20585E+01151296   0.623E+01    0.164E+01
DAV:   9    -0.178380822199E+03   -0.28789E+00   -0.30496E+00147712   0.243E+01    0.134E+01
DAV:  10    -0.178588884663E+03   -0.20806E+00   -0.31533E+00123472   0.373E+01    0.420E+00
DAV:  11    -0.178528460251E+03    0.60424E-01   -0.52954E-01133752   0.170E+01    0.227E+00
DAV:  12    -0.178530744105E+03   -0.22839E-02   -0.10777E-01149688   0.373E+00    0.162E+00
DAV:  13    -0.178528255490E+03    0.24886E-02   -0.20449E-02151144   0.188E+00    0.992E-01
DAV:  14    -0.178528321326E+03   -0.65836E-04   -0.17437E-02132640   0.244E+00    0.278E-01
DAV:  15    -0.178528296712E+03    0.24613E-04   -0.40790E-03147168   0.107E+00    0.254E-01
DAV:  16    -0.178528254727E+03    0.41986E-04   -0.47248E-04146176   0.409E-01    0.449E-02
DAV:  17    -0.178528321344E+03   -0.66617E-04   -0.11608E-04143600   0.194E-01    0.168E-02
DAV:  18    -0.178528339886E+03   -0.18542E-04   -0.83966E-06 78128   0.714E-02    0.860E-03
DAV:  19    -0.178528342938E+03   -0.30523E-05   -0.27228E-06 61792   0.489E-02
   1 F= -.17852834E+03 E0= -.17851465E+03  d E =-.273839E-01  mag=    23.9996

MnSb2O4, as DFT relaxed it:
P42/mbc; a 8.644, b 8.644, c 6.002, α 90.0, β 90.0, γ 90.0
Mn 4d 0.500 0.000 0.750
Sb 8h 0.822 0.834 0.000
O 8h 0.854 0.403 0.500
O 8g 0.679 0.179 0.750
Mn has 6 O at 2.14–2.18 Å; Sb has 3 O at 1.95–2.01 Å.

The relaxation of MnSb2O4 on the coarser k-mesh, printed by the script:
step   energy/eV  volume/Å³  force/(eV/Å)  pressure/GPa  cycles
   1   -403.9867    453.527        0.1371        -0.151      32
   2  -403.98943    444.516        0.1254         0.809      17
   3  -404.00049    448.514         0.011         0.102      17

VASP's OSZICAR for MnSb2O4, on the final 4×3×3 k-mesh:
       N       E                     dE             d eps       ncg     rms          rms(c)
DAV:   1     0.989785756586E+04    0.98979E+04   -0.45576E+04  9904   0.159E+04
DAV:   2     0.424515440177E+04   -0.56527E+04   -0.47361E+04  8296   0.290E+03
DAV:   3     0.112621820789E+04   -0.31189E+04   -0.29205E+04  9496   0.967E+02
DAV:   4     0.650362377356E+02   -0.10612E+04   -0.98205E+03 12336   0.813E+02
DAV:   5    -0.299726844710E+03   -0.36476E+03   -0.33089E+03 12440   0.625E+02
DAV:   6    -0.435330595733E+03   -0.13560E+03   -0.12667E+03 12560   0.400E+02    0.557E+01
DAV:   7    -0.391731459151E+03    0.43599E+02   -0.51020E+02 12336   0.263E+02    0.308E+01
DAV:   8    -0.402845472209E+03   -0.11114E+02   -0.17507E+02 12672   0.156E+02    0.240E+01
DAV:   9    -0.400716589249E+03    0.21289E+01   -0.88072E+01 12576   0.151E+02    0.130E+01
DAV:  10    -0.403003592642E+03   -0.22870E+01   -0.33993E+01 12672   0.861E+01    0.112E+01
DAV:  11    -0.404029873604E+03   -0.10263E+01   -0.93917E+00 12672   0.369E+01    0.125E+01
DAV:  12    -0.405390430301E+03   -0.13606E+01   -0.39978E+00 12664   0.236E+01    0.162E+01
DAV:  13    -0.404399121309E+03    0.99131E+00   -0.14748E+01 10656   0.732E+01    0.755E+00
DAV:  14    -0.405181390169E+03   -0.78227E+00   -0.57311E+00 12528   0.280E+01    0.927E+00
DAV:  15    -0.404508781869E+03    0.67261E+00   -0.61220E-01 12056   0.151E+01    0.679E+00
DAV:  16    -0.404187620110E+03    0.32116E+00   -0.52981E-01 12640   0.856E+00    0.423E+00
DAV:  17    -0.404139489924E+03    0.48130E-01   -0.17190E-01 12672   0.551E+00    0.323E+00
DAV:  18    -0.404028052772E+03    0.11144E+00   -0.31867E-01 10976   0.802E+00    0.116E+00
DAV:  19    -0.404037023973E+03   -0.89712E-02   -0.77561E-02 11880   0.391E+00    0.101E+00
DAV:  20    -0.404036238564E+03    0.78541E-03   -0.24747E-02 12392   0.169E+00    0.708E-01
DAV:  21    -0.404040115946E+03   -0.38774E-02   -0.48322E-03 12040   0.126E+00    0.862E-01
DAV:  22    -0.404044479292E+03   -0.43633E-02   -0.30806E-03 10944   0.567E-01    0.103E+00
DAV:  23    -0.404036682497E+03    0.77968E-02   -0.72881E-03 11064   0.176E+00    0.673E-01
DAV:  24    -0.404035269742E+03    0.14128E-02   -0.50319E-03 12128   0.759E-01    0.401E-01
DAV:  25    -0.404035067497E+03    0.20224E-03   -0.65656E-04 10464   0.315E-01    0.362E-01
DAV:  26    -0.404034307270E+03    0.76023E-03   -0.17245E-03 11056   0.499E-01    0.188E-01
DAV:  27    -0.404034199835E+03    0.10743E-03   -0.59828E-04  9048   0.347E-01    0.103E-01
DAV:  28    -0.404034200081E+03   -0.24609E-06   -0.37981E-04  9416   0.141E-01    0.553E-02
DAV:  29    -0.404034215788E+03   -0.15707E-04   -0.23510E-05  5904   0.100E-01    0.674E-02
DAV:  30    -0.404034202482E+03    0.13306E-04   -0.10977E-05  4544   0.102E-01    0.454E-02
DAV:  31    -0.404034199684E+03    0.27981E-05   -0.53538E-05  6048   0.115E-01
   1 F= -.40403420E+03 E0= -.40403420E+03  d E =-.103890E-24  mag=    20.0000

Gd2Mn3Sb3O14, as DFT relaxed it:
C2/m; a 12.204, b 7.286, c 7.215, α 90.0, β 124.1, γ 90.0
Gd 4f 0.750 0.750 0.500
Mn 2c 0.000 0.000 0.500
Mn 2a 0.000 0.000 0.000
Mn 2b 0.000 0.500 0.000
Sb 4e 0.250 0.750 0.000
Sb 2d 0.000 0.500 0.500
O 4i 0.389 0.500 0.636
O 4i 0.673 0.500 0.939
O 4i 0.091 0.500 0.353
O 8j 0.872 0.305 0.914
O 8j 0.877 0.706 0.324
Gd has 8 O at 2.30–2.52 Å; Mn has 2 to 8 O at 1.94–2.58 Å; Sb has 6 O at 1.92–2.00 Å.

The relaxation of Gd2Mn3Sb3O14 on the coarser k-mesh, printed by the script:
step   energy/eV  volume/Å³  force/(eV/Å)  pressure/GPa  cycles
   1    -336.184    266.374        0.1963        -0.347      44
   2  -336.21489    265.675        0.0375        -0.004      18

VASP's OSZICAR for Gd2Mn3Sb3O14, on the final 4×4×4 k-mesh:
       N       E                     dE             d eps       ncg     rms          rms(c)
DAV:   1     0.522207854199E+04    0.52221E+04   -0.72026E+04 26692   0.117E+04
DAV:   2     0.174321853571E+04   -0.34789E+04   -0.29825E+04 23608   0.229E+03
DAV:   3     0.162900797753E+03   -0.15803E+04   -0.14534E+04 25162   0.804E+02
DAV:   4    -0.284415113693E+03   -0.44732E+03   -0.41298E+03 27518   0.504E+02
DAV:   5    -0.388182899053E+03   -0.10377E+03   -0.96732E+02 27858   0.372E+02
DAV:   6    -0.416505967127E+03   -0.28323E+02   -0.27117E+02 27974   0.202E+02    0.342E+02
DAV:   7    -0.332740913004E+03    0.83765E+02   -0.13731E+02 25280   0.186E+02    0.104E+02
DAV:   8    -0.334981394399E+03   -0.22405E+01   -0.56703E+01 28032   0.844E+01    0.879E+01
DAV:   9    -0.334404220173E+03    0.57717E+00   -0.27203E+01 26448   0.939E+01    0.489E+01
DAV:  10    -0.336009248452E+03   -0.16050E+01   -0.12651E+01 27636   0.393E+01    0.405E+01
DAV:  11    -0.336328225760E+03   -0.31898E+00   -0.24483E+00 28032   0.207E+01    0.467E+01
DAV:  12    -0.336404697367E+03   -0.76472E-01   -0.62869E-01 28020   0.101E+01    0.517E+01
DAV:  13    -0.336253594345E+03    0.15110E+00   -0.47393E-01 26464   0.135E+01    0.501E+01
DAV:  14    -0.336225944852E+03    0.27649E-01   -0.47326E-01 27948   0.851E+00    0.457E+01
DAV:  15    -0.336244757620E+03   -0.18813E-01   -0.18810E-01 26408   0.567E+00    0.436E+01
DAV:  16    -0.336254558168E+03   -0.98005E-02   -0.10805E-01 27796   0.338E+00    0.477E+01
DAV:  17    -0.336276196411E+03   -0.21638E-01   -0.68712E-02 26808   0.385E+00    0.572E+01
DAV:  18    -0.336282869355E+03   -0.66729E-02   -0.58548E-02 27956   0.213E+00    0.580E+01
DAV:  19    -0.336288159037E+03   -0.52897E-02   -0.37901E-02 28016   0.181E+00    0.577E+01
DAV:  20    -0.336290035539E+03   -0.18765E-02   -0.26341E-02 27888   0.164E+00    0.545E+01
DAV:  21    -0.336292106019E+03   -0.20705E-02   -0.19275E-02 27480   0.145E+00    0.515E+01
DAV:  22    -0.336285768306E+03    0.63377E-02   -0.15761E-02 27048   0.170E+00    0.440E+01
DAV:  23    -0.336279028475E+03    0.67398E-02   -0.14317E-02 26896   0.153E+00    0.361E+01
DAV:  24    -0.336277023061E+03    0.20054E-02   -0.10813E-02 27984   0.941E-01    0.334E+01
DAV:  25    -0.336276885437E+03    0.13762E-03   -0.67950E-03 28024   0.769E-01    0.326E+01
DAV:  26    -0.336275920754E+03    0.96468E-03   -0.48810E-03 27744   0.637E-01    0.312E+01
DAV:  27    -0.336265685394E+03    0.10235E-01   -0.52407E-03 27192   0.911E-01    0.271E+01
DAV:  28    -0.336260646336E+03    0.50391E-02   -0.48301E-03 27462   0.640E-01    0.237E+01
DAV:  29    -0.336253079858E+03    0.75665E-02   -0.37526E-03 27328   0.774E-01    0.183E+01
DAV:  30    -0.336246532775E+03    0.65471E-02   -0.58722E-03 27868   0.797E-01    0.120E+01
DAV:  31    -0.336242940697E+03    0.35921E-02   -0.63113E-03 27744   0.718E-01    0.713E+00
DAV:  32    -0.336241325977E+03    0.16147E-02   -0.24179E-03 27944   0.556E-01    0.471E+00
DAV:  33    -0.336240662856E+03    0.66312E-03   -0.16845E-03 27928   0.448E-01    0.317E+00
DAV:  34    -0.336240191165E+03    0.47169E-03   -0.11168E-03 27920   0.384E-01    0.194E+00
DAV:  35    -0.336239981159E+03    0.21001E-03   -0.93146E-04 27600   0.360E-01    0.112E+00
DAV:  36    -0.336239964071E+03    0.17088E-04   -0.40042E-04 27216   0.239E-01    0.995E-01
DAV:  37    -0.336239936314E+03    0.27757E-04   -0.19422E-04 25560   0.185E-01    0.700E-01
DAV:  38    -0.336239917941E+03    0.18374E-04   -0.16145E-04 24384   0.158E-01    0.188E-01
DAV:  39    -0.336239922926E+03   -0.49855E-05   -0.10959E-04 23880   0.122E-01    0.144E-01
DAV:  40    -0.336239925475E+03   -0.25492E-05   -0.48132E-05 16024   0.809E-02
   1 F= -.33623993E+03 E0= -.33623993E+03  d E =-.598829E-45  mag=    28.0000

GdMnO3, as DFT relaxed it:
Pnma; a 5.618, b 7.599, c 5.310, α 90.0, β 90.0, γ 90.0
Gd 4c 0.566 0.250 0.516
Mn 4b 0.000 0.000 0.500
O 4c 0.971 0.250 0.402
O 8d 0.806 0.050 0.798
Gd has 8 O at 2.28–2.66 Å; Mn has 6 O at 1.96–2.06 Å.

The relaxation of GdMnO3 on the coarser k-mesh, printed by the script:
step   energy/eV  volume/Å³  force/(eV/Å)  pressure/GPa  cycles
   1  -355.39182    228.836         0.078        -1.744      31
   2  -355.40448    226.681        0.0115         0.095      21

VASP's OSZICAR for GdMnO3, on the final 6×6×5 k-mesh:
       N       E                     dE             d eps       ncg     rms          rms(c)
DAV:   1     0.507733075066E+04    0.50773E+04   -0.82152E+04 35512   0.277E+03
DAV:   2     0.107637282267E+04   -0.40010E+04   -0.35964E+04 34368   0.107E+03
DAV:   3    -0.120877604447E+03   -0.11973E+04   -0.10504E+04 46944   0.540E+02
DAV:   4    -0.406378170355E+03   -0.28550E+03   -0.25107E+03 57808   0.310E+02
DAV:   5    -0.442558903261E+03   -0.36181E+02   -0.33735E+02 58840   0.153E+02
DAV:   6    -0.446819998218E+03   -0.42611E+01   -0.39531E+01 59872   0.362E+01    0.171E+02
DAV:   7    -0.352185921481E+03    0.94634E+02   -0.16221E+02 53376   0.125E+02    0.788E+01
DAV:   8    -0.353798190724E+03   -0.16123E+01   -0.27107E+01 58664   0.436E+01    0.925E+01
DAV:   9    -0.354075577441E+03   -0.27739E+00   -0.47319E+00 56488   0.190E+01    0.125E+02
DAV:  10    -0.355219564697E+03   -0.11440E+01   -0.69065E+00 50960   0.300E+01    0.101E+02
DAV:  11    -0.355553063646E+03   -0.33350E+00   -0.41167E+00 54616   0.206E+01    0.111E+02
DAV:  12    -0.355624557474E+03   -0.71494E-01   -0.53797E-01 56432   0.514E+00    0.110E+02
DAV:  13    -0.355620922376E+03    0.36351E-02   -0.22681E-01 58888   0.446E+00    0.944E+01
DAV:  14    -0.355466370938E+03    0.15455E+00   -0.33673E-01 55648   0.684E+00    0.446E+01
DAV:  15    -0.355456728297E+03    0.96426E-02   -0.15095E-01 59680   0.227E+00    0.390E+01
DAV:  16    -0.355455536553E+03    0.11917E-02   -0.48587E-02 58968   0.154E+00    0.242E+01
DAV:  17    -0.355437634880E+03    0.17902E-01   -0.77404E-02 55032   0.215E+00    0.287E+00
DAV:  18    -0.355442089590E+03   -0.44547E-02   -0.76805E-02 58184   0.163E+00    0.109E+01
DAV:  19    -0.355443256926E+03   -0.11673E-02   -0.13651E-02 58776   0.844E-01    0.599E+00
DAV:  20    -0.355443679771E+03   -0.42285E-03   -0.72929E-03 58336   0.545E-01    0.443E-01
DAV:  21    -0.355443936943E+03   -0.25717E-03   -0.34839E-03 59776   0.332E-01    0.755E-01
DAV:  22    -0.355444043935E+03   -0.10699E-03   -0.18677E-03 59904   0.201E-01    0.360E-01
DAV:  23    -0.355444139061E+03   -0.95126E-04   -0.10567E-03 59848   0.168E-01    0.153E-01
DAV:  24    -0.355444206413E+03   -0.67352E-04   -0.63084E-04 59800   0.122E-01    0.253E-01
DAV:  25    -0.355444245032E+03   -0.38619E-04   -0.36814E-04 54808   0.964E-02    0.755E-02
DAV:  26    -0.355444268422E+03   -0.23390E-04   -0.21772E-04 49904   0.670E-02    0.121E-01
DAV:  27    -0.355444283410E+03   -0.14988E-04   -0.12446E-04 39296   0.521E-02    0.443E-02
DAV:  28    -0.355444292390E+03   -0.89802E-05   -0.69199E-05 29568   0.428E-02    0.322E-02
DAV:  29    -0.355444297943E+03   -0.55534E-05   -0.42361E-05 25592   0.350E-02
   1 F= -.35544430E+03 E0= -.35543920E+03  d E =-.101869E-01  mag=    44.0000

GdMn2SbO6, as DFT relaxed it:
P21; a 5.449, b 5.567, c 7.858, α 90.0, β 90.4, γ 90.0
Gd 2a 0.772 0.441 0.997
Mn 2a 0.762 0.529 0.504
Mn 2a 0.258 0.495 0.264
Sb 2a 0.257 0.500 0.742
O 2a 0.062 0.218 0.821
O 2a 0.402 0.821 0.688
O 2a 0.577 0.344 0.701
O 2a 0.963 0.697 0.811
O 2a 0.634 0.042 0.012
O 2a 0.867 0.914 0.488
Gd has 7 O at 2.28–2.61 Å; Mn has 4 or 6 O at 2.09–2.26 Å; Sb has 6 O at 1.98–2.04 Å.

The relaxation of GdMn2SbO6 on the coarser k-mesh, printed by the script:
step   energy/eV  volume/Å³  force/(eV/Å)  pressure/GPa  cycles
   1    -311.748    237.118        0.3843         1.488      41
   2  -311.78294     238.06        0.0363         0.236      21
   3  -311.78326     238.36        0.0196        -0.001      15

VASP's OSZICAR for GdMn2SbO6, on the final 4×4×3 k-mesh:
       N       E                     dE             d eps       ncg     rms          rms(c)
DAV:   1     0.517331582058E+04    0.51733E+04   -0.72722E+04 20812   0.102E+04
DAV:   2     0.153823710784E+04   -0.36351E+04   -0.31348E+04 18928   0.205E+03
DAV:   3     0.820809845565E+02   -0.14562E+04   -0.13464E+04 21060   0.787E+02
DAV:   4    -0.286475809469E+03   -0.36856E+03   -0.33761E+03 22872   0.465E+02
DAV:   5    -0.369852559315E+03   -0.83377E+02   -0.75941E+02 23288   0.321E+02
DAV:   6    -0.392041143897E+03   -0.22189E+02   -0.20644E+02 23504   0.175E+02    0.267E+02
DAV:   7    -0.308508754900E+03    0.83532E+02   -0.11982E+02 21520   0.168E+02    0.899E+01
DAV:   8    -0.310783527316E+03   -0.22748E+01   -0.41316E+01 23520   0.730E+01    0.819E+01
DAV:   9    -0.310546522206E+03    0.23701E+00   -0.17806E+01 22264   0.756E+01    0.498E+01
DAV:  10    -0.311624666873E+03   -0.10781E+01   -0.83370E+00 22680   0.285E+01    0.457E+01
DAV:  11    -0.311809697080E+03   -0.18503E+00   -0.12984E+00 23336   0.134E+01    0.310E+01
DAV:  12    -0.311723003907E+03    0.86693E-01   -0.53722E-01 22248   0.126E+01    0.102E+01
DAV:  13    -0.311754881994E+03   -0.31878E-01   -0.56427E-01 22536   0.654E+00    0.365E+00
DAV:  14    -0.311763796351E+03   -0.89144E-02   -0.15316E-01 22808   0.480E+00    0.128E+00
DAV:  15    -0.311769042854E+03   -0.52465E-02   -0.96704E-02 23256   0.274E+00    0.139E+00
DAV:  16    -0.311774136723E+03   -0.50939E-02   -0.58974E-02 23352   0.214E+00    0.672E-01
DAV:  17    -0.311777512030E+03   -0.33753E-02   -0.36925E-02 23200   0.163E+00    0.411E-01
DAV:  18    -0.311779897738E+03   -0.23857E-02   -0.24205E-02 23336   0.129E+00    0.555E-01
DAV:  19    -0.311781540741E+03   -0.16430E-02   -0.16338E-02 23140   0.987E-01    0.465E-01
DAV:  20    -0.311782703316E+03   -0.11626E-02   -0.11427E-02 23232   0.808E-01    0.411E-01
DAV:  21    -0.311783539900E+03   -0.83658E-03   -0.79918E-03 23140   0.634E-01    0.984E-02
DAV:  22    -0.311784096605E+03   -0.55671E-03   -0.54561E-03 23208   0.535E-01    0.320E-02
DAV:  23    -0.311784466627E+03   -0.37002E-03   -0.37332E-03 23076   0.409E-01    0.717E-02
DAV:  24    -0.311784719380E+03   -0.25275E-03   -0.26251E-03 22976   0.344E-01    0.371E-02
DAV:  25    -0.311784900480E+03   -0.18110E-03   -0.18580E-03 22432   0.267E-01    0.284E-02
DAV:  26    -0.311785027246E+03   -0.12677E-03   -0.12686E-03 21704   0.231E-01    0.304E-02
DAV:  27    -0.311785114701E+03   -0.87455E-04   -0.88337E-04 20208   0.176E-01    0.132E-02
DAV:  28    -0.311785174566E+03   -0.59864E-04   -0.59538E-04 19064   0.151E-01    0.113E-02
DAV:  29    -0.311785216511E+03   -0.41946E-04   -0.42087E-04 17344   0.115E-01    0.477E-03
DAV:  30    -0.311785244444E+03   -0.27933E-04   -0.27742E-04 15408   0.101E-01    0.506E-03
DAV:  31    -0.311785264453E+03   -0.20008E-04   -0.19771E-04 13376   0.722E-02    0.846E-03
DAV:  32    -0.311785277297E+03   -0.12844E-04   -0.12863E-04 11776   0.641E-02    0.902E-03
DAV:  33    -0.311785284787E+03   -0.74899E-05   -0.79534E-05 10272   0.506E-02    0.888E-03
DAV:  34    -0.311785289683E+03   -0.48963E-05   -0.52965E-05  9296   0.410E-02
   1 F= -.31178529E+03 E0= -.31178529E+03  d E =-.492349E-24  mag=    34.0000
